# Tests for magnetic moments: RbXeF3

The nominal charges in RbXeF3 are Rb +1, Xe +2 and F -1.

Our DFT code, spin-polarised r²SCAN, polymorph S1, seeded moments: parallel (some lines and columns)
Crystal: 20 atoms, lattice volume = 427.074 Å³
Starting moments: Σ|m| = 20 μB on 20 of 20 sites
SCF iter   1: F=-44459.348245 eV  dr2=3.62e1  M=0.333 μB ∫|m|=2.712 μB
SCF iter   2: F=-44472.987981 eV  dr2=1.41e1  M=0.000 μB ∫|m|=2.006 μB
SCF iter  10: F=-44478.617533 eV  dr2=2.12e-5  M=0.000 μB ∫|m|=0.088 μB
SCF iter  19: F=-44478.618104 eV  dr2=3.32e-11  M=0.000 μB ∫|m|=0.000 μB
SCF converged after 19 iterations
Magnetization: 0.0000 μB (76.0000 up, 76.0000 down)
Absolute magnetization: 0.0000 μB (∫|ρ↑−ρ↓|, with the PAW one-centre terms)
E sigma→0 (E₀):  -44478.618104 eV

Our DFT code, spin-polarised r²SCAN, polymorph S1, seeded moments: opposed 1 (some lines and columns)
Crystal: 20 atoms, lattice volume = 427.074 Å³
Starting moments: Σ|m| = 20 μB on 20 of 20 sites
SCF iter   1: F=-44461.480161 eV  dr2=3.38e1  M=-0.000 μB ∫|m|=3.558 μB
SCF iter   2: F=-44472.464899 eV  dr2=1.45e1  M=0.000 μB ∫|m|=2.691 μB
SCF iter  10: F=-44478.617182 eV  dr2=2.92e-5  M=0.000 μB ∫|m|=0.110 μB
SCF iter  19: F=-44478.618104 eV  dr2=3.44e-11  M=0.000 μB ∫|m|=0.000 μB
SCF converged after 19 iterations
Magnetization: 0.0000 μB (76.0000 up, 76.0000 down)
Absolute magnetization: 0.0000 μB (∫|ρ↑−ρ↓|, with the PAW one-centre terms)
E sigma→0 (E₀):  -44478.618104 eV

Our DFT code, spin-polarised r²SCAN, polymorph S1, seeded moments: opposed 2 (some lines and columns)
Crystal: 20 atoms, lattice volume = 427.074 Å³
Starting moments: Σ|m| = 20 μB on 20 of 20 sites
SCF iter   1: F=-44459.330119 eV  dr2=3.59e1  M=-0.000 μB ∫|m|=3.393 μB
SCF iter   2: F=-44470.545653 eV  dr2=1.80e1  M=0.000 μB ∫|m|=2.562 μB
SCF iter  11: F=-44478.617226 eV  dr2=1.03e-5  M=0.000 μB ∫|m|=0.096 μB
SCF iter  20: F=-44478.618104 eV  dr2=1.66e-11  M=0.000 μB ∫|m|=0.000 μB
SCF converged after 20 iterations
Magnetization: 0.0000 μB (76.0000 up, 76.0000 down)
Absolute magnetization: 0.0000 μB (∫|ρ↑−ρ↓|, with the PAW one-centre terms)
E sigma→0 (E₀):  -44478.618104 eV

Our DFT code, spin-polarised r²SCAN, polymorph S49, seeded moments: parallel (some lines and columns)
Crystal: 10 atoms, lattice volume = 223.777 Å³
Starting moments: Σ|m| = 10 μB on 10 of 10 sites
SCF iter   1: F=-22223.492076 eV  dr2=2.94e1  M=0.000 μB ∫|m|=1.483 μB
SCF iter   2: F=-22233.653191 eV  dr2=1.25e1  M=0.000 μB ∫|m|=1.019 μB
SCF iter  10: F=-22239.229844 eV  dr2=2.07e-5  M=0.000 μB ∫|m|=0.045 μB
SCF iter  18: F=-22239.230134 eV  dr2=4.07e-11  M=0.000 μB ∫|m|=0.000 μB
SCF converged after 18 iterations
Magnetization: 0.0000 μB (38.0000 up, 38.0000 down)
Absolute magnetization: 0.0000 μB (∫|ρ↑−ρ↓|, with the PAW one-centre terms)
E sigma→0 (E₀):  -22239.230134 eV

Our DFT code, spin-polarised r²SCAN, polymorph S49, seeded moments: opposed 1 (some lines and columns)
Crystal: 10 atoms, lattice volume = 223.777 Å³
Starting moments: Σ|m| = 10 μB on 10 of 10 sites
SCF iter   1: F=-22222.626672 eV  dr2=3.00e1  M=0.000 μB ∫|m|=1.923 μB
SCF iter   2: F=-22233.555239 eV  dr2=1.25e1  M=0.000 μB ∫|m|=1.382 μB
SCF iter  10: F=-22239.229658 eV  dr2=2.61e-5  M=0.000 μB ∫|m|=0.056 μB
SCF iter  19: F=-22239.230134 eV  dr2=1.08e-11  M=0.000 μB ∫|m|=0.000 μB
SCF converged after 19 iterations
Magnetization: 0.0000 μB (38.0000 up, 38.0000 down)
Absolute magnetization: 0.0000 μB (∫|ρ↑−ρ↓|, with the PAW one-centre terms)
E sigma→0 (E₀):  -22239.230134 eV

Our DFT code, spin-polarised r²SCAN, polymorph S49, seeded moments: opposed 2 (some lines and columns)
Crystal: 10 atoms, lattice volume = 223.777 Å³
Starting moments: Σ|m| = 10 μB on 10 of 10 sites
SCF iter   1: F=-22222.697028 eV  dr2=3.00e1  M=0.000 μB ∫|m|=1.870 μB
SCF iter   2: F=-22233.557691 eV  dr2=1.25e1  M=0.000 μB ∫|m|=1.369 μB
SCF iter  11: F=-22239.229708 eV  dr2=9.16e-6  M=0.000 μB ∫|m|=0.051 μB
SCF iter  20: F=-22239.230134 eV  dr2=8.33e-12  M=0.000 μB ∫|m|=0.000 μB
SCF converged after 20 iterations
Magnetization: 0.0000 μB (38.0000 up, 38.0000 down)
Absolute magnetization: 0.0000 μB (∫|ρ↑−ρ↓|, with the PAW one-centre terms)
E sigma→0 (E₀):  -22239.230134 eV

Our DFT code, spin-polarised r²SCAN, polymorph S11 (state S10), seeded moments: parallel (some lines and columns)
Crystal: 10 atoms, lattice volume = 218.544 Å³
Starting moments: Σ|m| = 10 μB on 10 of 10 sites
SCF iter   1: F=-22222.087874 eV  dr2=3.14e1  M=0.000 μB ∫|m|=1.494 μB
SCF iter   2: F=-22233.269759 eV  dr2=1.33e1  M=0.000 μB ∫|m|=1.018 μB
SCF iter  10: F=-22239.265482 eV  dr2=2.58e-5  M=0.000 μB ∫|m|=0.044 μB
SCF iter  18: F=-22239.265772 eV  dr2=9.39e-11  M=0.000 μB ∫|m|=0.000 μB
SCF converged after 18 iterations
Magnetization: 0.0000 μB (38.0000 up, 38.0000 down)
Absolute magnetization: 0.0000 μB (∫|ρ↑−ρ↓|, with the PAW one-centre terms)
E sigma→0 (E₀):  -22239.265772 eV

Our DFT code, spin-polarised r²SCAN, polymorph S11 (state S10), seeded moments: opposed 1 (some lines and columns)
Crystal: 10 atoms, lattice volume = 218.544 Å³
Starting moments: Σ|m| = 10 μB on 10 of 10 sites
SCF iter   1: F=-22221.206295 eV  dr2=3.21e1  M=0.000 μB ∫|m|=1.930 μB
SCF iter   2: F=-22233.169675 eV  dr2=1.32e1  M=0.000 μB ∫|m|=1.376 μB
SCF iter  10: F=-22239.265286 eV  dr2=3.40e-5  M=0.000 μB ∫|m|=0.056 μB
SCF iter  19: F=-22239.265772 eV  dr2=2.06e-11  M=0.000 μB ∫|m|=0.000 μB
SCF converged after 19 iterations
Magnetization: 0.0000 μB (38.0000 up, 38.0000 down)
Absolute magnetization: 0.0000 μB (∫|ρ↑−ρ↓|, with the PAW one-centre terms)
E sigma→0 (E₀):  -22239.265772 eV

Our DFT code, spin-polarised r²SCAN, polymorph S11 (state S10), seeded moments: opposed 2 (some lines and columns)
Crystal: 10 atoms, lattice volume = 218.544 Å³
Starting moments: Σ|m| = 10 μB on 10 of 10 sites
SCF iter   1: F=-22221.512483 eV  dr2=3.18e1  M=0.000 μB ∫|m|=1.854 μB
SCF iter   2: F=-22233.167402 eV  dr2=1.32e1  M=0.000 μB ∫|m|=1.362 μB
SCF iter  11: F=-22239.265464 eV  dr2=8.31e-6  M=0.000 μB ∫|m|=0.040 μB
SCF iter  20: F=-22239.265772 eV  dr2=1.18e-11  M=0.000 μB ∫|m|=0.000 μB
SCF converged after 20 iterations
Magnetization: 0.0000 μB (38.0000 up, 38.0000 down)
Absolute magnetization: 0.0000 μB (∫|ρ↑−ρ↓|, with the PAW one-centre terms)
E sigma→0 (E₀):  -22239.265772 eV

Our DFT code, spin-polarised r²SCAN, polymorph S20, seeded moments: parallel (some lines and columns)
Crystal: 20 atoms, lattice volume = 443.027 Å³
Starting moments: Σ|m| = 20 μB on 20 of 20 sites
SCF iter   1: F=-44445.877168 eV  dr2=6.04e1  M=0.000 μB ∫|m|=2.979 μB
SCF iter   2: F=-44467.010998 eV  dr2=2.57e1  M=0.000 μB ∫|m|=2.038 μB
SCF iter  10: F=-44478.494518 eV  dr2=4.57e-5  M=0.000 μB ∫|m|=0.089 μB
SCF iter  18: F=-44478.495099 eV  dr2=1.95e-10  M=0.000 μB ∫|m|=0.000 μB
SCF converged after 18 iterations
Magnetization: 0.0000 μB (76.0000 up, 76.0000 down)
Absolute magnetization: 0.0000 μB (∫|ρ↑−ρ↓|, with the PAW one-centre terms)
E sigma→0 (E₀):  -44478.495099 eV

Our DFT code, spin-polarised r²SCAN, polymorph S20, seeded moments: opposed 1 (some lines and columns)
Crystal: 20 atoms, lattice volume = 443.027 Å³
Starting moments: Σ|m| = 20 μB on 20 of 20 sites
SCF iter   1: F=-44443.935950 eV  dr2=6.19e1  M=0.000 μB ∫|m|=3.898 μB
SCF iter   2: F=-44466.828054 eV  dr2=2.55e1  M=0.000 μB ∫|m|=2.792 μB
SCF iter  11: F=-44478.494692 eV  dr2=1.59e-5  M=0.000 μB ∫|m|=0.064 μB
SCF iter  20: F=-44478.495099 eV  dr2=1.42e-11  M=0.000 μB ∫|m|=0.000 μB
SCF converged after 20 iterations
Magnetization: 0.0000 μB (76.0000 up, 76.0000 down)
Absolute magnetization: 0.0000 μB (∫|ρ↑−ρ↓|, with the PAW one-centre terms)
E sigma→0 (E₀):  -44478.495099 eV

Our DFT code, spin-polarised r²SCAN, polymorph S20, seeded moments: opposed 2 (some lines and columns)
Crystal: 20 atoms, lattice volume = 443.027 Å³
Starting moments: Σ|m| = 20 μB on 20 of 20 sites
SCF iter   1: F=-44444.054071 eV  dr2=6.19e1  M=0.000 μB ∫|m|=3.546 μB
SCF iter   2: F=-44466.905751 eV  dr2=2.55e1  M=0.000 μB ∫|m|=2.561 μB
SCF iter  11: F=-44478.494518 eV  dr2=3.37e-5  M=0.000 μB ∫|m|=0.075 μB
SCF iter  20: F=-44478.495099 eV  dr2=1.54e-11  M=0.000 μB ∫|m|=0.000 μB
SCF converged after 20 iterations
Magnetization: 0.0000 μB (76.0000 up, 76.0000 down)
Absolute magnetization: 0.0000 μB (∫|ρ↑−ρ↓|, with the PAW one-centre terms)
E sigma→0 (E₀):  -44478.495099 eV

Our DFT code, spin-polarised r²SCAN, polymorph S3, seeded moments: parallel (some lines and columns)
Crystal: 20 atoms, lattice volume = 424.778 Å³
Starting moments: Σ|m| = 20 μB on 20 of 20 sites
SCF iter   1: F=-44459.157899 eV  dr2=3.64e1  M=0.333 μB ∫|m|=2.718 μB
SCF iter   2: F=-44472.863336 eV  dr2=1.43e1  M=0.000 μB ∫|m|=2.010 μB
SCF iter  10: F=-44478.602110 eV  dr2=1.98e-5  M=0.000 μB ∫|m|=0.089 μB
SCF iter  19: F=-44478.602683 eV  dr2=2.25e-11  M=0.000 μB ∫|m|=0.000 μB
SCF converged after 19 iterations
Magnetization: 0.0000 μB (76.0000 up, 76.0000 down)
Absolute magnetization: 0.0000 μB (∫|ρ↑−ρ↓|, with the PAW one-centre terms)
E sigma→0 (E₀):  -44478.602683 eV

Our DFT code, spin-polarised r²SCAN, polymorph S3, seeded moments: opposed 1 (some lines and columns)
Crystal: 20 atoms, lattice volume = 424.778 Å³
Starting moments: Σ|m| = 20 μB on 20 of 20 sites
SCF iter   1: F=-44460.800006 eV  dr2=3.45e1  M=0.006 μB ∫|m|=3.561 μB
SCF iter   2: F=-44472.402973 eV  dr2=1.46e1  M=0.000 μB ∫|m|=2.690 μB
SCF iter  11: F=-44478.602347 eV  dr2=4.99e-6  M=0.000 μB ∫|m|=0.058 μB
SCF iter  20: F=-44478.602683 eV  dr2=6.87e-12  M=0.000 μB ∫|m|=0.000 μB
SCF converged after 20 iterations
Magnetization: 0.0000 μB (76.0000 up, 76.0000 down)
Absolute magnetization: 0.0000 μB (∫|ρ↑−ρ↓|, with the PAW one-centre terms)
E sigma→0 (E₀):  -44478.602683 eV

Our DFT code, spin-polarised r²SCAN, polymorph S3, seeded moments: opposed 2 (some lines and columns)
Crystal: 20 atoms, lattice volume = 424.778 Å³
Starting moments: Σ|m| = 20 μB on 20 of 20 sites
SCF iter   1: F=-44458.988360 eV  dr2=3.63e1  M=0.000 μB ∫|m|=3.416 μB
SCF iter   2: F=-44470.478113 eV  dr2=1.81e1  M=0.000 μB ∫|m|=2.541 μB
SCF iter  11: F=-44478.601894 eV  dr2=8.66e-6  M=0.000 μB ∫|m|=0.092 μB
SCF iter  20: F=-44478.602683 eV  dr2=2.03e-11  M=0.000 μB ∫|m|=0.000 μB
SCF converged after 20 iterations
Magnetization: 0.0000 μB (76.0000 up, 76.0000 down)
Absolute magnetization: 0.0000 μB (∫|ρ↑−ρ↓|, with the PAW one-centre terms)
E sigma→0 (E₀):  -44478.602683 eV

Our DFT code, spin-polarised r²SCAN, polymorph S37, seeded moments: parallel (some lines and columns)
Crystal: 10 atoms, lattice volume = 217.769 Å³
Starting moments: Σ|m| = 10 μB on 10 of 10 sites
SCF iter   1: F=-22221.996198 eV  dr2=3.13e1  M=0.001 μB ∫|m|=1.501 μB
SCF iter   2: F=-22233.316193 eV  dr2=1.31e1  M=0.000 μB ∫|m|=1.023 μB
SCF iter  10: F=-22239.223210 eV  dr2=2.40e-5  M=0.000 μB ∫|m|=0.045 μB
SCF iter  19: F=-22239.223503 eV  dr2=1.05e-11  M=0.000 μB ∫|m|=0.000 μB
SCF converged after 19 iterations
Magnetization: 0.0000 μB (38.0000 up, 38.0000 down)
Absolute magnetization: 0.0000 μB (∫|ρ↑−ρ↓|, with the PAW one-centre terms)
E sigma→0 (E₀):  -22239.223503 eV

Our DFT code, spin-polarised r²SCAN, polymorph S37, seeded moments: opposed 1 (some lines and columns)
Crystal: 10 atoms, lattice volume = 217.769 Å³
Starting moments: Σ|m| = 10 μB on 10 of 10 sites
SCF iter   1: F=-22221.311654 eV  dr2=3.18e1  M=0.000 μB ∫|m|=1.937 μB
SCF iter   2: F=-22233.198154 eV  dr2=1.30e1  M=0.000 μB ∫|m|=1.380 μB
SCF iter  11: F=-22239.223375 eV  dr2=6.18e-6  M=0.000 μB ∫|m|=0.029 μB
SCF iter  20: F=-22239.223503 eV  dr2=3.70e-12  M=0.000 μB ∫|m|=0.000 μB
SCF converged after 20 iterations
Magnetization: 0.0000 μB (38.0000 up, 38.0000 down)
Absolute magnetization: 0.0000 μB (∫|ρ↑−ρ↓|, with the PAW one-centre terms)
E sigma→0 (E₀):  -22239.223503 eV

Our DFT code, spin-polarised r²SCAN, polymorph S37, seeded moments: opposed 2 (some lines and columns)
Crystal: 10 atoms, lattice volume = 217.769 Å³
Starting moments: Σ|m| = 10 μB on 10 of 10 sites
SCF iter   1: F=-22221.519403 eV  dr2=3.16e1  M=0.000 μB ∫|m|=1.841 μB
SCF iter   2: F=-22233.216704 eV  dr2=1.30e1  M=0.000 μB ∫|m|=1.354 μB
SCF iter  11: F=-22239.223226 eV  dr2=3.95e-5  M=0.000 μB ∫|m|=0.038 μB
SCF iter  20: F=-22239.223503 eV  dr2=7.53e-12  M=0.000 μB ∫|m|=0.000 μB
SCF converged after 20 iterations
Magnetization: 0.0000 μB (38.0000 up, 38.0000 down)
Absolute magnetization: 0.0000 μB (∫|ρ↑−ρ↓|, with the PAW one-centre terms)
E sigma→0 (E₀):  -22239.223503 eV

Our DFT code, spin-polarised r²SCAN, polymorph S5, seeded moments: parallel (some lines and columns)
Crystal: 20 atoms, lattice volume = 427.154 Å³
Starting moments: Σ|m| = 20 μB on 20 of 20 sites
SCF iter   1: F=-44459.261142 eV  dr2=3.61e1  M=0.333 μB ∫|m|=2.755 μB
SCF iter   2: F=-44473.017503 eV  dr2=1.40e1  M=0.000 μB ∫|m|=2.009 μB
SCF iter  10: F=-44478.587485 eV  dr2=1.87e-5  M=0.000 μB ∫|m|=0.088 μB
SCF iter  19: F=-44478.588055 eV  dr2=1.80e-11  M=0.000 μB ∫|m|=0.000 μB
SCF converged after 19 iterations
Magnetization: 0.0000 μB (76.0000 up, 76.0000 down)
Absolute magnetization: 0.0000 μB (∫|ρ↑−ρ↓|, with the PAW one-centre terms)
E sigma→0 (E₀):  -44478.588055 eV

Our DFT code, spin-polarised r²SCAN, polymorph S5, seeded moments: opposed 1 (some lines and columns)
Crystal: 20 atoms, lattice volume = 427.154 Å³
Starting moments: Σ|m| = 20 μB on 20 of 20 sites
SCF iter   1: F=-44461.645565 eV  dr2=3.35e1  M=0.001 μB ∫|m|=3.545 μB
SCF iter   2: F=-44472.510316 eV  dr2=1.44e1  M=0.000 μB ∫|m|=2.688 μB
SCF iter  11: F=-44478.587778 eV  dr2=7.40e-6  M=0.000 μB ∫|m|=0.052 μB
SCF iter  20: F=-44478.588055 eV  dr2=7.32e-12  M=0.000 μB ∫|m|=0.000 μB
SCF converged after 20 iterations
Magnetization: 0.0000 μB (76.0000 up, 76.0000 down)
Absolute magnetization: 0.0000 μB (∫|ρ↑−ρ↓|, with the PAW one-centre terms)
E sigma→0 (E₀):  -44478.588055 eV

Our DFT code, spin-polarised r²SCAN, polymorph S5, seeded moments: opposed 2 (some lines and columns)
Crystal: 20 atoms, lattice volume = 427.154 Å³
Starting moments: Σ|m| = 20 μB on 20 of 20 sites
SCF iter   1: F=-44460.837158 eV  dr2=3.43e1  M=0.000 μB ∫|m|=3.306 μB
SCF iter   2: F=-44470.557991 eV  dr2=1.80e1  M=0.000 μB ∫|m|=2.480 μB
SCF iter  11: F=-44478.587642 eV  dr2=7.37e-6  M=0.000 μB ∫|m|=0.065 μB
SCF iter  20: F=-44478.588055 eV  dr2=1.78e-11  M=0.000 μB ∫|m|=0.000 μB
SCF converged after 20 iterations
Magnetization: 0.0000 μB (76.0000 up, 76.0000 down)
Absolute magnetization: 0.0000 μB (∫|ρ↑−ρ↓|, with the PAW one-centre terms)
E sigma→0 (E₀):  -44478.588055 eV

Our DFT code, spin-polarised r²SCAN, polymorph S52, seeded moments: parallel (some lines and columns)
Crystal: 30 atoms, lattice volume = 671.622 Å³
Starting moments: Σ|m| = 30 μB on 30 of 30 sites
SCF iter   1: F=-66669.648074 eV  dr2=8.91e1  M=0.000 μB ∫|m|=4.436 μB
SCF iter   2: F=-66701.019274 eV  dr2=3.76e1  M=0.000 μB ∫|m|=3.055 μB
SCF iter  10: F=-66717.692662 eV  dr2=6.17e-5  M=0.000 μB ∫|m|=0.134 μB
SCF iter  19: F=-66717.693535 eV  dr2=4.79e-11  M=0.000 μB ∫|m|=0.000 μB
SCF converged after 19 iterations
Magnetization: 0.0000 μB (114.0000 up, 114.0000 down)
Absolute magnetization: 0.0000 μB (∫|ρ↑−ρ↓|, with the PAW one-centre terms)
E sigma→0 (E₀):  -66717.693535 eV

Our DFT code, spin-polarised r²SCAN, polymorph S52, seeded moments: opposed 1 (some lines and columns)
Crystal: 30 atoms, lattice volume = 671.622 Å³
Starting moments: Σ|m| = 30 μB on 30 of 30 sites
SCF iter   1: F=-66668.146014 eV  dr2=9.00e1  M=0.000 μB ∫|m|=5.589 μB
SCF iter   2: F=-66700.682139 eV  dr2=3.75e1  M=0.000 μB ∫|m|=4.095 μB
SCF iter  11: F=-66717.692869 eV  dr2=2.59e-5  M=0.000 μB ∫|m|=0.098 μB
SCF iter  20: F=-66717.693535 eV  dr2=2.38e-11  M=0.000 μB ∫|m|=0.000 μB
SCF converged after 20 iterations
Magnetization: 0.0000 μB (114.0000 up, 114.0000 down)
Absolute magnetization: 0.0000 μB (∫|ρ↑−ρ↓|, with the PAW one-centre terms)
E sigma→0 (E₀):  -66717.693535 eV

Our DFT code, spin-polarised r²SCAN, polymorph S52, seeded moments: opposed 2 (some lines and columns)
Crystal: 30 atoms, lattice volume = 671.622 Å³
Starting moments: Σ|m| = 30 μB on 30 of 30 sites
SCF iter   1: F=-66668.138774 eV  dr2=9.02e1  M=0.000 μB ∫|m|=4.956 μB
SCF iter   2: F=-66700.837266 eV  dr2=3.74e1  M=0.000 μB ∫|m|=3.555 μB
SCF iter  11: F=-66717.693012 eV  dr2=5.00e-5  M=0.000 μB ∫|m|=0.079 μB
SCF iter  20: F=-66717.693535 eV  dr2=2.70e-11  M=0.000 μB ∫|m|=0.000 μB
SCF converged after 20 iterations
Magnetization: 0.0000 μB (114.0000 up, 114.0000 down)
Absolute magnetization: 0.0000 μB (∫|ρ↑−ρ↓|, with the PAW one-centre terms)
E sigma→0 (E₀):  -66717.693535 eV

Our DFT code, spin-polarised r²SCAN, polymorph S6, seeded moments: parallel (some lines and columns)
Crystal: 60 atoms, lattice volume = 1292.870 Å³
Starting moments: Σ|m| = 60 μB on 60 of 60 sites
SCF iter   1: F=-133377.936640 eV  dr2=1.08e2  M=1.000 μB ∫|m|=8.189 μB
SCF iter   2: F=-133415.118392 eV  dr2=4.91e1  M=0.000 μB ∫|m|=6.046 μB
SCF iter  11: F=-133435.721834 eV  dr2=2.39e-5  M=0.000 μB ∫|m|=0.138 μB
SCF iter  20: F=-133435.722303 eV  dr2=2.29e-11  M=0.000 μB ∫|m|=0.000 μB
SCF converged after 20 iterations
Magnetization: 0.0000 μB (228.0000 up, 228.0000 down)
Absolute magnetization: 0.0000 μB (∫|ρ↑−ρ↓|, with the PAW one-centre terms)
E sigma→0 (E₀):  -133435.722303 eV

Our DFT code, spin-polarised r²SCAN, polymorph S6, seeded moments: opposed 1 (some lines and columns)
Crystal: 60 atoms, lattice volume = 1292.870 Å³
Starting moments: Σ|m| = 60 μB on 60 of 60 sites
SCF iter   1: F=-133384.213722 eV  dr2=1.01e2  M=-0.001 μB ∫|m|=10.714 μB
SCF iter   2: F=-133417.603772 eV  dr2=4.30e1  M=0.000 μB ∫|m|=8.103 μB
SCF iter  11: F=-133435.721026 eV  dr2=1.80e-5  M=0.000 μB ∫|m|=0.195 μB
SCF iter  20: F=-133435.722303 eV  dr2=3.74e-11  M=0.000 μB ∫|m|=0.000 μB
SCF converged after 20 iterations
Magnetization: 0.0000 μB (228.0000 up, 228.0000 down)
Absolute magnetization: 0.0001 μB (∫|ρ↑−ρ↓|, with the PAW one-centre terms)
E sigma→0 (E₀):  -133435.722303 eV

Our DFT code, spin-polarised r²SCAN, polymorph S6, seeded moments: opposed 2 (some lines and columns)
Crystal: 60 atoms, lattice volume = 1292.870 Å³
Starting moments: Σ|m| = 60 μB on 60 of 60 sites
SCF iter   1: F=-133381.630566 eV  dr2=1.04e2  M=-0.188 μB ∫|m|=10.380 μB
SCF iter   2: F=-133413.571096 eV  dr2=5.04e1  M=0.000 μB ∫|m|=7.812 μB
SCF iter  11: F=-133435.719668 eV  dr2=2.83e-5  M=0.000 μB ∫|m|=0.293 μB
SCF iter  20: F=-133435.722303 eV  dr2=6.74e-11  M=0.000 μB ∫|m|=0.000 μB
SCF converged after 20 iterations
Magnetization: 0.0000 μB (228.0000 up, 228.0000 down)
Absolute magnetization: 0.0000 μB (∫|ρ↑−ρ↓|, with the PAW one-centre terms)
E sigma→0 (E₀):  -133435.722303 eV

Our DFT code, spin-polarised r²SCAN, polymorph S7, seeded moments: parallel (some lines and columns)
Crystal: 60 atoms, lattice volume = 1296.051 Å³
Starting moments: Σ|m| = 60 μB on 60 of 60 sites
SCF iter   1: F=-133378.473608 eV  dr2=1.08e2  M=1.000 μB ∫|m|=8.212 μB
SCF iter   2: F=-133415.385687 eV  dr2=4.86e1  M=0.000 μB ∫|m|=6.044 μB
SCF iter  11: F=-133435.652681 eV  dr2=3.02e-5  M=0.000 μB ∫|m|=0.140 μB
SCF iter  20: F=-133435.653166 eV  dr2=3.89e-11  M=0.000 μB ∫|m|=0.000 μB
SCF converged after 20 iterations
Magnetization: 0.0000 μB (228.0000 up, 228.0000 down)
Absolute magnetization: 0.0000 μB (∫|ρ↑−ρ↓|, with the PAW one-centre terms)
E sigma→0 (E₀):  -133435.653166 eV

Our DFT code, spin-polarised r²SCAN, polymorph S7, seeded moments: opposed 1 (some lines and columns)
Crystal: 60 atoms, lattice volume = 1296.051 Å³
Starting moments: Σ|m| = 60 μB on 60 of 60 sites
SCF iter   1: F=-133384.655076 eV  dr2=1.01e2  M=-0.003 μB ∫|m|=10.707 μB
SCF iter   2: F=-133417.731704 eV  dr2=4.28e1  M=0.000 μB ∫|m|=8.102 μB
SCF iter  11: F=-133435.651890 eV  dr2=2.20e-5  M=0.000 μB ∫|m|=0.195 μB
SCF iter  20: F=-133435.653166 eV  dr2=4.38e-11  M=0.000 μB ∫|m|=0.000 μB
SCF converged after 20 iterations
Magnetization: 0.0000 μB (228.0000 up, 228.0000 down)
Absolute magnetization: 0.0001 μB (∫|ρ↑−ρ↓|, with the PAW one-centre terms)
E sigma→0 (E₀):  -133435.653166 eV

Our DFT code, spin-polarised r²SCAN, polymorph S7, seeded moments: opposed 2 (some lines and columns)
Crystal: 60 atoms, lattice volume = 1296.051 Å³
Starting moments: Σ|m| = 60 μB on 60 of 60 sites
SCF iter   1: F=-133382.073192 eV  dr2=1.03e2  M=0.251 μB ∫|m|=10.045 μB
SCF iter   2: F=-133412.417830 eV  dr2=5.27e1  M=0.000 μB ∫|m|=7.474 μB
SCF iter  11: F=-133435.651186 eV  dr2=2.85e-5  M=0.000 μB ∫|m|=0.246 μB
SCF iter  20: F=-133435.653166 eV  dr2=6.37e-11  M=0.000 μB ∫|m|=0.000 μB
SCF converged after 20 iterations
Magnetization: 0.0000 μB (228.0000 up, 228.0000 down)
Absolute magnetization: 0.0001 μB (∫|ρ↑−ρ↓|, with the PAW one-centre terms)
E sigma→0 (E₀):  -133435.653166 eV

Our DFT code, spin-polarised r²SCAN, polymorph S8, seeded moments: parallel (some lines and columns)
Crystal: 20 atoms, lattice volume = 430.374 Å³
Starting moments: Σ|m| = 20 μB on 20 of 20 sites
SCF iter   1: F=-44461.669828 eV  dr2=3.24e1  M=0.333 μB ∫|m|=2.732 μB
SCF iter   2: F=-44473.663757 eV  dr2=1.24e1  M=0.000 μB ∫|m|=2.013 μB
SCF iter  10: F=-44478.462708 eV  dr2=3.19e-5  M=0.000 μB ∫|m|=0.089 μB
SCF iter  18: F=-44478.463293 eV  dr2=2.08e-10  M=0.000 μB ∫|m|=0.000 μB
SCF converged after 18 iterations
Magnetization: 0.0000 μB (76.0000 up, 76.0000 down)
Absolute magnetization: 0.0000 μB (∫|ρ↑−ρ↓|, with the PAW one-centre terms)
E sigma→0 (E₀):  -44478.463293 eV

Our DFT code, spin-polarised r²SCAN, polymorph S8, seeded moments: opposed 1 (some lines and columns)
Crystal: 20 atoms, lattice volume = 430.374 Å³
Starting moments: Σ|m| = 20 μB on 20 of 20 sites
SCF iter   1: F=-44463.678624 eV  dr2=3.02e1  M=-0.000 μB ∫|m|=3.655 μB
SCF iter   2: F=-44473.181177 eV  dr2=1.27e1  M=0.000 μB ∫|m|=2.760 μB
SCF iter  10: F=-44478.461809 eV  dr2=5.26e-5  M=0.000 μB ∫|m|=0.133 μB
SCF iter  19: F=-44478.463293 eV  dr2=3.65e-11  M=0.000 μB ∫|m|=0.000 μB
SCF converged after 19 iterations
Magnetization: 0.0000 μB (76.0000 up, 76.0000 down)
Absolute magnetization: 0.0000 μB (∫|ρ↑−ρ↓|, with the PAW one-centre terms)
E sigma→0 (E₀):  -44478.463293 eV

Our DFT code, spin-polarised r²SCAN, polymorph S8, seeded moments: opposed 2 (some lines and columns)
Crystal: 20 atoms, lattice volume = 430.374 Å³
Starting moments: Σ|m| = 20 μB on 20 of 20 sites
SCF iter   1: F=-44463.797579 eV  dr2=3.01e1  M=-0.000 μB ∫|m|=3.528 μB
SCF iter   2: F=-44473.223132 eV  dr2=1.27e1  M=0.000 μB ∫|m|=2.684 μB
SCF iter  10: F=-44478.461340 eV  dr2=5.63e-5  M=0.000 μB ∫|m|=0.153 μB
SCF iter  19: F=-44478.463293 eV  dr2=3.81e-11  M=0.000 μB ∫|m|=0.000 μB
SCF converged after 19 iterations
Magnetization: 0.0000 μB (76.0000 up, 76.0000 down)
Absolute magnetization: 0.0000 μB (∫|ρ↑−ρ↓|, with the PAW one-centre terms)
E sigma→0 (E₀):  -44478.463293 eV
